# A search for the voltage window for S2: K3TaNbRuO9

Its self-consistent runs, the preliminary ones and those for corrections included. Energies and band edges depend on the cutoff and k-points, and different programs and functionals share no zero
| Program | Functional | Cutoff (eV) | Cell | Å³/atom | k-points | Energy (eV) | Pressure (GPa) | Largest force (eV/Å) |
| --- | --- | --- | --- | --- | --- | --- | --- | --- |
| VASP | r2scan+rvv10 (spin) | 500 | K1Nb1O3 | 13.095 | 16 | −65.56003 |  | 0.2388 |
| VASP | r2scan+rvv10 | 600 | K1Nb1O3 | 12.877 | 12 | −65.57891 | 0.092 | 0.0191 |
| VASP | r2scan+rvv10 | 600 | K1Nb1O3 | 12.877 | 58 | −65.58123 | 0.087 | 0.0522 |
| VASP | r2scan+rvv10 (spin) | 500 | K4Ru4O12 | 12.959 | 8 | −230.00231 |  | 1.0168 |
| VASP | r2scan+rvv10 | 600 | K4Ru4O12 | 12.900 | 8 | −230.11108 | −0.011 | 0.0075 |
| VASP | r2scan+rvv10 | 600 | K4Ru4O12 | 12.900 | 21 | −230.07662 | 0.029 | 0.0884 |
| VASP | r2scan+rvv10 (spin) | 500 | K4Ru4O12 | 12.900 | 10 | −229.99069 |  | 0.1852 |
| VASP | r2scan+rvv10 | 500 | K4Ru4O12 | 12.900 | 10 | −229.99069 |  | 0.1873 |
| VASP | r2scan+rvv10 (spin) | 500 | K4Ru4O12 | 12.900 | 10 | −230.72428 |  | 1.0348 |
| VASP | r2scan+rvv10 (spin) | 500 | K4Ru4O12 | 12.900 | 10 | −230.32019 |  | 1.1472 |
| VASP | r2scan+rvv10 (spin) | 500 | K4Ru4O12 | 12.900 | 10 | −229.99069 |  | 0.1865 |
| VASP | r2scan+rvv10 (spin) | 500 | K8Ru8O24 | 12.900 | 16 | −460.47542 |  | 1.5211 |
| VASP | r2scan+rvv10 | 500 | K4Ru4O12 | 12.900 | 14 | −230.01980 |  | 0.0838 |
| VASP | r2scan+rvv10 (spin) | 500 | K8Ru8O24 | 12.900 | 16 | −460.03873 |  | 0.0813 |
| VASP | r2scan+rvv10 (spin) | 600 | K4Ru4O12 | 12.961 | 8 | −230.53245 | −0.061 | 0.0338 |
| VASP | r2scan+rvv10 (spin) | 600 | K4Ru4O12 | 12.995 | 6 | −230.86012 | −0.007 | 0.0162 |
| VASP | r2scan+rvv10 (spin) | 600 | K8Ru8O24 | 13.038 | 6 | −460.95816 | 0.028 | 0.0076 |
| VASP | r2scan+rvv10 (spin) | 500 | K1Ta1O3 | 12.738 | 10 | −91.10489 |  | 0.0000 |
| VASP | r2scan+rvv10 | 600 | K1Ta1O3 | 12.627 | 8 | −91.10720 | 0.061 | 0.0000 |
| VASP | r2scan+rvv10 | 600 | K1Ta1O3 | 12.627 | 28 | −91.11709 | 0.030 | 0.0000 |
| VASP | r2scan+rvv10 (spin) | 500 | K6Nb2O8 | 17.795 | 10 | −185.80632 |  | 0.1011 |
| VASP | r2scan+rvv10 | 600 | K6Nb2O8 | 17.384 | 7 | −185.86919 | 0.054 | 0.0204 |
| VASP | r2scan+rvv10 | 600 | K6Nb2O8 | 17.384 | 42 | −185.86948 | 0.067 | 0.0194 |
| VASP | r2scan+rvv10 (spin) | 500 | K8Ru12O28 | 12.731 | 6 | −591.97239 |  | 1.0547 |
| VASP | r2scan+rvv10 (spin) | 600 | K8Ru12O28 | 12.539 | 9 | −592.81652 | 0.036 | 0.0172 |
| VASP | r2scan+rvv10 | 500 | K8Ru12O28 | 12.539 | 12 | −590.85028 |  | 1.1970 |
| VASP | r2scan+rvv10 (spin) | 500 | K8Ru12O28 | 12.539 | 12 | −592.69782 |  | 0.1414 |
| VASP | r2scan+rvv10 (spin) | 500 | K8Ru12O28 | 12.539 | 12 | −592.58410 |  | 0.4498 |
| VASP | r2scan+rvv10 (spin) | 500 | K8Ru12O28 | 12.539 | 12 | −591.54378 |  | 0.8100 |
| VASP | r2scan+rvv10 (spin) | 500 | K8Ru12O28 | 12.539 | 12 | −592.69783 |  | 0.1437 |
| VASP | r2scan+rvv10 (spin) | 500 | K8Ru12O28 | 12.539 | 12 | −591.57056 |  | 0.8055 |
| VASP | r2scan+rvv10 (spin) | 500 | K8Ru12O28 | 12.539 | 12 | −592.39543 |  | 0.4272 |
| VASP | r2scan+rvv10 (spin) | 500 | K8Ru12O28 | 12.539 | 12 | −592.28739 |  | 0.6075 |
| VASP | r2scan+rvv10 (spin) | 500 | K8Ru12O28 | 12.539 | 12 | −592.35842 |  | 0.4221 |
| VASP | r2scan+rvv10 (spin) | 600 | K8Ru12O28 | 12.555 | 9 | −592.70532 | −0.004 | 0.0234 |
| VASP | r2scan+rvv10 | 600 | K8Ru12O28 | 12.487 | 9 | −591.54250 | −0.008 | 0.0301 |
| VASP | r2scan+rvv10 (spin) | 600 | K8Ru12O28 | 12.555 | 24 | −592.70186 | 0.007 | 0.0656 |
| VASP | r2scan+rvv10 (spin) | 600 | K8Ru12O28 | 12.539 | 24 | −592.82064 | 0.024 | 0.1510 |
| VASP | r2scan+rvv10 (spin) | 500 | K6Ru4O12 | 15.778 | 6 | −249.88725 |  | 1.3505 |
| VASP | r2scan+rvv10 (spin) | 600 | K6Ru4O12 | 15.602 | 6 | −250.16986 | −0.032 | 0.0201 |
| VASP | r2scan+rvv10 (spin) | 600 | K6Ru4O12 | 15.602 | 26 | −250.14819 | −0.032 | 0.0824 |
| VASP | r2scan+rvv10 | 500 | K6Ru4O12 | 15.602 | 12 | −250.04773 |  | 0.7983 |
| VASP | r2scan+rvv10 (spin) | 500 | K6Ru4O12 | 15.602 | 12 | −250.09664 |  | 0.0845 |
| VASP | r2scan+rvv10 (spin) | 500 | K6Ru4O12 | 15.602 | 12 | −250.14175 |  | 0.7555 |
| VASP | r2scan+rvv10 (spin) | 500 | K6Ru4O12 | 15.602 | 12 | −250.26319 |  | 0.7194 |
| VASP | r2scan+rvv10 (spin) | 500 | K6Ru4O12 | 15.602 | 12 | −250.40758 |  | 1.1979 |
| VASP | r2scan+rvv10 (spin) | 500 | K6Ru4O12 | 15.602 | 12 | −250.31890 |  | 1.3314 |
| VASP | r2scan+rvv10 (spin) | 500 | K6Ru4O12 | 15.602 | 12 | −250.31829 |  | 1.0300 |
| VASP | r2scan+rvv10 (spin) | 500 | K6Ru4O12 | 15.602 | 12 | −250.32172 |  | 1.4658 |
| VASP | r2scan+rvv10 (spin) | 500 | K6Ru4O12 | 15.602 | 12 | −250.42113 |  | 1.1580 |
| VASP | r2scan+rvv10 (spin) | 600 | K6Ru4O12 | 15.652 | 6 | −250.49267 | 0.010 | 0.0065 |
| VASP | r2scan+rvv10 (spin) | 600 | K6Ru4O12 | 15.651 | 6 | −250.46591 | 0.022 | 0.0080 |
| VASP | r2scan+rvv10 (spin) | 600 | K6Ru4O12 | 15.652 | 15 | −250.49243 | −0.016 | 0.0060 |
| VASP | r2scan+rvv10 (spin) | 600 | K6Ru4O12 | 15.651 | 15 | −250.46586 | 0.009 | 0.0060 |
| VASP | r2scan+rvv10 (spin) | 500 | K2Ta1Nb1O6 | 12.782 | 12 | −156.63288 |  | 0.0736 |
| VASP | r2scan+rvv10 | 600 | K2Ta1Nb1O6 | 12.655 | 9 | −156.63969 | 0.014 | 0.0073 |
| VASP | r2scan+rvv10 | 600 | K2Ta1Nb1O6 | 12.655 | 30 | −156.66327 | 0.000 | 0.0042 |
| VASP | r2scan+rvv10 (spin) | 500 | K4Ta3Nb1O12 | 12.767 | 5 | −338.87024 |  | 0.0249 |
| VASP | r2scan+rvv10 | 600 | K4Ta3Nb1O12 | 12.642 | 4 | −338.79997 | 0.046 | 0.0093 |
| VASP | r2scan+rvv10 | 600 | K4Ta3Nb1O12 | 12.642 | 16 | −338.89680 | 0.005 | 0.0047 |
| VASP | r2scan+rvv10 (spin) | 500 | K2Ru7O18 | 11.941 | 10 | −327.87799 |  | 1.1035 |
| VASP | r2scan+rvv10 (spin) | 600 | K2Ru7O18 | 11.774 | 19 | −328.24177 | 0.003 | 0.0096 |
| VASP | r2scan+rvv10 | 500 | K2Ru7O18 | 11.774 | 26 | −327.07480 |  | 0.9957 |
| VASP | r2scan+rvv10 (spin) | 500 | K2Ru7O18 | 11.774 | 26 | −328.14297 |  | 0.0239 |
| VASP | r2scan+rvv10 (spin) | 500 | K2Ru7O18 | 11.774 | 26 | −327.67301 |  | 0.6352 |
| VASP | r2scan+rvv10 (spin) | 500 | K2Ru7O18 | 11.774 | 26 | −328.14297 |  | 0.0256 |
| VASP | r2scan+rvv10 (spin) | 500 | K2Ru7O18 | 11.774 | 26 | −327.67303 |  | 0.6359 |
| VASP | r2scan+rvv10 (spin) | 500 | K2Ru7O18 | 11.774 | 26 | −328.14298 |  | 0.0244 |
| VASP | r2scan+rvv10 (spin) | 500 | K2Ru7O18 | 11.774 | 26 | −328.14298 |  | 0.0252 |
| VASP | r2scan+rvv10 (spin) | 500 | K2Ru7O18 | 11.774 | 26 | −327.65287 |  | 0.6490 |
| VASP | r2scan+rvv10 | 600 | K2Ru7O18 | 11.773 | 19 | −327.48418 | 0.049 | 0.0387 |
| VASP | r2scan+rvv10 (spin) | 600 | K2Ru7O18 | 11.774 | 86 | −328.24014 | 0.024 | 0.0141 |
| VASP | r2scan+rvv10 | 600 | K2Ru7O18 | 11.773 | 86 | −327.47305 | 0.000 | 0.0650 |
| VASP | r2scan+rvv10 (spin) | 500 | K4Ta8O22 | 12.392 | 4 | −669.77769 |  | 0.0743 |
| VASP | r2scan+rvv10 | 600 | K4Ta8O22 | 12.300 | 4 | −669.82407 | 0.037 | 0.0143 |
| VASP | r2scan+rvv10 | 600 | K4Ta8O22 | 12.300 | 10 | −669.82585 | 0.022 | 0.0150 |
| VASP | r2scan+rvv10 (spin) | 500 | Ru4O10 | 10.544 | 13 | −171.80389 |  | 0.5710 |
| VASP | r2scan+rvv10 | 600 | Ru4O10 | 10.347 | 18 | −171.86504 | 0.037 | 0.0205 |
| VASP | r2scan+rvv10 (spin) | 500 | Ru4O10 | 10.347 | 31 | −171.81073 |  | 0.0675 |
| VASP | r2scan+rvv10 | 500 | Ru4O10 | 10.347 | 31 | −171.80971 |  | 0.0673 |
| VASP | r2scan+rvv10 (spin) | 500 | Ru4O10 | 10.347 | 31 | −172.20080 |  | 0.1782 |
| VASP | r2scan+rvv10 (spin) | 500 | Ru4O10 | 10.347 | 31 | −171.80971 |  | 0.0677 |
| VASP | r2scan+rvv10 (spin) | 500 | Ru4O10 | 10.347 | 31 | −171.90405 |  | 0.4392 |
| VASP | r2scan+rvv10 (spin) | 500 | Ru8O20 | 10.347 | 18 | −343.92284 |  | 0.3127 |
| VASP | r2scan+rvv10 (spin) | 600 | Ru4O10 | 10.450 | 18 | −172.28284 | 0.112 | 0.0060 |
| VASP | r2scan+rvv10 (spin) | 600 | Ru4O10 | 10.450 | 104 | −172.28425 | 0.042 | 0.0163 |
| VASP | r2scan+rvv10 (spin) | 500 | K4Nb20O52 | 13.663 | 4 | −1072.39743 |  | 0.2212 |
| VASP | r2scan+rvv10 | 600 | K4Nb20O52 | 13.397 | 3 | −1072.79423 | 0.070 | 0.0166 |
| VASP | r2scan+rvv10 | 600 | K4Nb20O52 | 13.397 | 12 | −1072.79999 | 0.086 | 0.0143 |
| VASP | r2scan+rvv10 (spin) | 500 | K2Ru2O8 | 16.404 | 8 | −127.03482 |  | 0.1251 |
| VASP | r2scan+rvv10 (spin) | 600 | K2Ru2O8 | 16.174 | 9 | −127.07695 | 0.004 | 0.0119 |
| VASP | r2scan+rvv10 | 500 | K2Ru2O8 | 16.174 | 14 | −126.78544 |  | 0.1192 |
| VASP | r2scan+rvv10 (spin) | 500 | K2Ru2O8 | 16.174 | 14 | −127.06001 |  | 0.0032 |
| VASP | r2scan+rvv10 (spin) | 500 | K2Ru2O8 | 16.174 | 14 | −127.06931 |  | 0.0750 |
| VASP | r2scan+rvv10 (spin) | 500 | K4Ru4O16 | 16.174 | 36 | −254.12873 |  | 0.0571 |
| VASP | r2scan+rvv10 (spin) | 500 | K2Ru2O8 | 16.174 | 24 | −127.06079 |  | 0.0029 |
| VASP | r2scan+rvv10 (spin) | 500 | K2Ru2O8 | 16.171 | 24 | −127.05315 |  | 0.5660 |
| VASP | r2scan+rvv10 (spin) | 500 | K2Ru2O8 | 16.174 | 14 | −127.05868 |  | 0.0031 |
| VASP | r2scan+rvv10 (spin) | 500 | K2Ru2O8 | 16.171 | 24 | −127.04022 |  | 0.5780 |
| VASP | r2scan+rvv10 (spin) | 500 | K2Ru2O8 | 16.171 | 24 | −127.06843 |  | 0.5458 |
| VASP | r2scan+rvv10 (spin) | 500 | K2Ru2O8 | 16.171 | 24 | −127.04421 |  | 0.5519 |
| VASP | r2scan+rvv10 (spin) | 600 | K2Ru2O8 | 16.190 | 14 | −127.09399 | 0.027 | 0.0192 |
| VASP | r2scan+rvv10 (spin) | 600 | K2Ru2O8 | 16.174 | 24 | −127.08835 | 0.026 | 0.0765 |
| VASP | r2scan+rvv10 (spin) | 600 | K2Ru2O8 | 16.190 | 40 | −127.09384 | 0.002 | 0.0199 |
| VASP | r2scan+rvv10 (spin) | 500 | K2Ru2O8 | 16.190 | 26 | −127.05558 |  | 0.0538 |
| VASP | r2scan+rvv10 (spin) | 500 | K2Ru2O8 | 16.190 | 26 | −127.07332 |  | 0.0164 |
| VASP | r2scan+rvv10 (spin) | 500 | K4Ru4O16 | 16.190 | 23 | −254.13424 |  | 0.0305 |
| VASP | r2scan+rvv10 (spin) | 500 | K2Ru2O8 | 16.190 | 32 | −127.05377 |  | 0.0521 |
